# Phonons of S2 in DFT: SbWS4F

Calculated with VASP (r²SCAN+rVV10) and phonopy.

## The displacements

| Run | Atom | Displacement (Å) | Energy above the undisplaced cell (meV) | Restoring force over displacement (eV/Å²) | Electronic steps |
| --- | --- | --- | --- | --- | --- |
| 1 | F 1 | 0.0101 −0.0173 0.0000 | 0.94 | 4.486 | 13 |
| 2 | F 1 | 0.0101 0.0173 −0.0000 | 0.90 | 4.147 | 13 |
| 3 | F 1 | 0.0027 0.0018 0.0197 | 1.58 | 7.785 | 13 |
| 4 | F 3 | 0.0101 −0.0173 0.0000 | 2.94 | 14.102 | 13 |
| 5 | F 3 | 0.0101 0.0173 −0.0000 | 2.71 | 13.544 | 14 |
| 6 | F 3 | 0.0027 0.0018 0.0197 | 0.61 | 2.738 | 13 |
| 7 | F 5 | 0.0101 −0.0173 0.0000 | 0.72 | 3.756 | 15 |
| 8 | F 5 | 0.0101 0.0173 −0.0000 | 0.93 | 3.760 | 13 |
| 9 | F 5 | 0.0027 0.0018 0.0197 | 2.30 | 11.279 | 13 |
| 10 | F 7 | 0.0101 −0.0173 0.0000 | 0.88 | 4.403 | 12 |
| 11 | F 7 | 0.0101 0.0173 −0.0000 | 0.74 | 4.191 | 13 |
| 12 | F 7 | 0.0027 0.0018 0.0197 | 1.56 | 7.365 | 13 |
| 13 | F 9 | 0.0101 −0.0173 0.0000 | 2.52 | 12.800 | 13 |
| 14 | F 9 | 0.0101 0.0173 −0.0000 | 2.83 | 14.750 | 13 |
| 15 | F 9 | 0.0027 0.0018 0.0197 | 0.47 | 2.603 | 13 |
| 16 | F 11 | 0.0101 −0.0173 0.0000 | 0.75 | 3.769 | 13 |
| 17 | F 11 | 0.0101 0.0173 −0.0000 | 0.66 | 3.769 | 13 |
| 18 | F 11 | 0.0027 0.0018 0.0197 | 2.12 | 10.328 | 14 |
| 19 | S 13 | 0.0101 −0.0173 0.0000 | 2.78 | 14.213 | 13 |
| 20 | S 13 | 0.0101 0.0173 −0.0000 | 2.79 | 14.045 | 13 |
| 21 | S 13 | 0.0027 0.0018 0.0197 | 0.61 | 3.049 | 13 |
| 22 | S 15 | 0.0101 −0.0173 0.0000 | 1.01 | 4.932 | 13 |
| 23 | S 15 | 0.0101 0.0173 −0.0000 | 1.62 | 7.792 | 13 |
| 24 | S 15 | 0.0027 0.0018 0.0197 | 1.45 | 7.825 | 13 |
| 25 | S 17 | 0.0101 −0.0173 0.0000 | 2.37 | 13.237 | 15 |
| 26 | S 17 | 0.0101 0.0173 −0.0000 | 2.05 | 10.252 | 13 |
| 27 | S 17 | 0.0027 0.0018 0.0197 | 1.74 | 8.787 | 13 |
| 28 | S 19 | 0.0101 −0.0173 0.0000 | 2.07 | 10.117 | 13 |
| 29 | S 19 | 0.0101 0.0173 −0.0000 | 1.83 | 9.156 | 13 |
| 30 | S 19 | 0.0027 0.0018 0.0197 | 1.03 | 5.264 | 13 |
| 31 | S 21 | 0.0101 −0.0173 0.0000 | 1.54 | 7.373 | 13 |
| 32 | S 21 | 0.0101 0.0173 −0.0000 | 0.95 | 5.705 | 14 |
| 33 | S 21 | 0.0027 0.0018 0.0197 | 1.18 | 4.865 | 13 |
| 34 | S 23 | 0.0101 −0.0173 0.0000 | 1.51 | 7.480 | 13 |
| 35 | S 23 | 0.0101 0.0173 −0.0000 | 1.39 | 5.664 | 13 |
| 36 | S 23 | 0.0027 0.0018 0.0197 | 0.77 | 5.084 | 14 |
| 37 | S 25 | 0.0101 −0.0173 0.0000 | 2.51 | 12.079 | 13 |
| 38 | S 25 | 0.0101 0.0173 −0.0000 | 2.11 | 10.917 | 14 |
| 39 | S 25 | 0.0027 0.0018 0.0197 | 1.67 | 8.344 | 14 |
| 40 | S 27 | 0.0101 −0.0173 0.0000 | 2.06 | 10.045 | 13 |
| 41 | S 27 | 0.0101 0.0173 −0.0000 | 1.58 | 8.089 | 13 |
| 42 | S 27 | 0.0027 0.0018 0.0197 | 1.88 | 9.569 | 13 |
| 43 | S 29 | 0.0101 −0.0173 0.0000 | 2.67 | 13.395 | 13 |
| 44 | S 29 | 0.0101 0.0173 −0.0000 | 2.67 | 13.263 | 13 |
| 45 | S 29 | 0.0027 0.0018 0.0197 | 3.29 | 16.656 | 13 |
| 46 | S 31 | 0.0101 −0.0173 0.0000 | 2.68 | 13.356 | 13 |
| 47 | S 31 | 0.0101 0.0173 −0.0000 | 2.65 | 13.449 | 13 |
| 48 | S 31 | 0.0027 0.0018 0.0197 | 3.37 | 16.802 | 13 |
| 49 | S 33 | 0.0101 −0.0173 0.0000 | 2.69 | 13.449 | 14 |
| 50 | S 33 | 0.0101 0.0173 −0.0000 | 2.64 | 13.374 | 13 |
| 51 | S 33 | 0.0027 0.0018 0.0197 | 3.18 | 16.046 | 12 |
| 52 | S 35 | 0.0101 −0.0173 0.0000 | 2.67 | 13.388 | 13 |
| 53 | S 35 | 0.0101 0.0173 −0.0000 | 2.65 | 13.357 | 14 |
| 54 | S 35 | 0.0027 0.0018 0.0197 | 3.20 | 16.013 | 13 |
| 55 | S 37 | 0.0101 −0.0173 0.0000 | 2.70 | 13.458 | 13 |
| 56 | S 37 | 0.0101 0.0173 −0.0000 | 2.66 | 13.411 | 13 |
| 57 | S 37 | 0.0027 0.0018 0.0197 | 3.36 | 16.782 | 13 |
| 58 | S 39 | 0.0101 −0.0173 0.0000 | 2.67 | 13.524 | 13 |
| 59 | S 39 | 0.0101 0.0173 −0.0000 | 2.68 | 13.443 | 13 |
| 60 | S 39 | 0.0027 0.0018 0.0197 | 3.20 | 16.145 | 13 |
| 61 | S 41 | 0.0101 −0.0173 0.0000 | 1.98 | 10.245 | 13 |
| 62 | S 41 | 0.0101 0.0173 −0.0000 | 1.77 | 9.051 | 13 |
| 63 | S 41 | 0.0027 0.0018 0.0197 | 1.10 | 5.475 | 13 |
| 64 | S 43 | 0.0101 −0.0173 0.0000 | 2.08 | 10.162 | 13 |
| 65 | S 43 | 0.0101 0.0173 −0.0000 | 1.58 | 8.103 | 13 |
| 66 | S 43 | 0.0027 0.0018 0.0197 | 1.92 | 9.844 | 14 |
| 67 | S 45 | 0.0101 −0.0173 0.0000 | 1.02 | 5.029 | 12 |
| 68 | S 45 | 0.0101 0.0173 −0.0000 | 1.48 | 7.763 | 13 |
| 69 | S 45 | 0.0027 0.0018 0.0197 | 1.66 | 7.646 | 13 |
| 70 | S 47 | 0.0101 −0.0173 0.0000 | 2.76 | 13.421 | 13 |
| 71 | S 47 | 0.0101 0.0173 −0.0000 | 3.00 | 14.834 | 14 |
| 72 | S 47 | 0.0027 0.0018 0.0197 | 0.58 | 2.946 | 13 |
| 73 | S 49 | 0.0101 −0.0173 0.0000 | 2.72 | 13.368 | 13 |
| 74 | S 49 | 0.0101 0.0173 −0.0000 | 2.61 | 13.275 | 12 |
| 75 | S 49 | 0.0027 0.0018 0.0197 | 3.35 | 16.562 | 13 |
| 76 | S 51 | 0.0101 −0.0173 0.0000 | 2.76 | 13.507 | 13 |
| 77 | S 51 | 0.0101 0.0173 −0.0000 | 2.61 | 13.278 | 13 |
| 78 | S 51 | 0.0027 0.0018 0.0197 | 3.29 | 16.545 | 14 |
| 79 | S 53 | 0.0101 −0.0173 0.0000 | 2.75 | 13.719 | 13 |
| 80 | S 53 | 0.0101 0.0173 −0.0000 | 2.71 | 13.631 | 13 |
| 81 | S 53 | 0.0027 0.0018 0.0197 | 3.23 | 16.394 | 14 |
| 82 | S 55 | 0.0101 −0.0173 0.0000 | 2.66 | 13.379 | 14 |
| 83 | S 55 | 0.0101 0.0173 −0.0000 | 2.64 | 13.351 | 13 |
| 84 | S 55 | 0.0027 0.0018 0.0197 | 3.19 | 15.968 | 13 |
| 85 | S 57 | 0.0101 −0.0173 0.0000 | 2.72 | 13.644 | 13 |
| 86 | S 57 | 0.0101 0.0173 −0.0000 | 2.70 | 13.590 | 13 |
| 87 | S 57 | 0.0027 0.0018 0.0197 | 3.42 | 17.105 | 15 |
| 88 | S 59 | 0.0101 −0.0173 0.0000 | 2.64 | 13.375 | 13 |
| 89 | S 59 | 0.0101 0.0173 −0.0000 | 2.63 | 13.205 | 14 |
| 90 | S 59 | 0.0027 0.0018 0.0197 | 3.15 | 15.800 | 13 |
| 91 | Sb 61 | 0.0101 −0.0173 0.0000 | 3.71 | 19.630 | 13 |
| 92 | Sb 61 | 0.0101 0.0173 −0.0000 | 4.55 | 21.400 | 13 |
| 93 | Sb 61 | 0.0027 0.0018 0.0197 | 3.88 | 19.902 | 13 |
| 94 | Sb 63 | 0.0101 −0.0173 0.0000 | 1.48 | 6.495 | 13 |
| 95 | Sb 63 | 0.0101 0.0173 −0.0000 | 1.51 | 8.118 | 13 |
| 96 | Sb 63 | 0.0027 0.0018 0.0197 | 2.27 | 10.326 | 15 |
| 97 | Sb 65 | 0.0101 −0.0173 0.0000 | 1.19 | 6.865 | 13 |
| 98 | Sb 65 | 0.0101 0.0173 −0.0000 | 1.67 | 7.786 | 13 |
| 99 | Sb 65 | 0.0027 0.0018 0.0197 | 2.07 | 10.965 | 13 |
| 100 | Sb 67 | 0.0101 −0.0173 0.0000 | 1.67 | 8.097 | 13 |
| 101 | Sb 67 | 0.0101 0.0173 −0.0000 | 1.58 | 8.029 | 13 |
| 102 | Sb 67 | 0.0027 0.0018 0.0197 | 2.53 | 11.523 | 13 |
| 103 | Sb 69 | 0.0101 −0.0173 0.0000 | 1.81 | 8.152 | 14 |
| 104 | Sb 69 | 0.0101 0.0173 −0.0000 | 1.45 | 8.159 | 13 |
| 105 | Sb 69 | 0.0027 0.0018 0.0197 | 2.38 | 12.298 | 13 |
| 106 | Sb 71 | 0.0101 −0.0173 0.0000 | 4.10 | 20.936 | 13 |
| 107 | Sb 71 | 0.0101 0.0173 −0.0000 | 4.07 | 20.026 | 13 |
| 108 | Sb 71 | 0.0027 0.0018 0.0197 | 4.29 | 22.071 | 13 |
| 109 | W 73 | 0.0101 −0.0173 0.0000 | 5.49 | 27.558 | 13 |
| 110 | W 73 | 0.0101 0.0173 −0.0000 | 5.52 | 27.324 | 13 |
| 111 | W 73 | 0.0027 0.0018 0.0197 | 6.01 | 29.981 | 13 |
| 112 | W 75 | 0.0101 −0.0173 0.0000 | 5.47 | 27.439 | 13 |
| 113 | W 75 | 0.0101 0.0173 −0.0000 | 5.47 | 27.246 | 13 |
| 114 | W 75 | 0.0027 0.0018 0.0197 | 5.96 | 29.867 | 13 |
| 115 | W 77 | 0.0101 −0.0173 0.0000 | 5.51 | 27.576 | 13 |
| 116 | W 77 | 0.0101 0.0173 −0.0000 | 5.45 | 27.204 | 13 |
| 117 | W 77 | 0.0027 0.0018 0.0197 | 5.97 | 29.946 | 14 |
| 118 | W 79 | 0.0101 −0.0173 0.0000 | 5.46 | 27.365 | 13 |
| 119 | W 79 | 0.0101 0.0173 −0.0000 | 5.46 | 27.216 | 13 |
| 120 | W 79 | 0.0027 0.0018 0.0197 | 5.93 | 29.827 | 13 |
| 121 | W 81 | 0.0101 −0.0173 0.0000 | 5.50 | 27.474 | 13 |
| 122 | W 81 | 0.0101 0.0173 −0.0000 | 5.45 | 27.320 | 13 |
| 123 | W 81 | 0.0027 0.0018 0.0197 | 5.99 | 30.009 | 13 |
| 124 | W 83 | 0.0101 −0.0173 0.0000 | 5.45 | 27.319 | 13 |
| 125 | W 83 | 0.0101 0.0173 −0.0000 | 5.46 | 27.170 | 13 |
| 126 | W 83 | 0.0027 0.0018 0.0197 | 5.90 | 29.644 | 13 |
| 127 | F 1 | −0.0101 0.0173 −0.0000 | 0.85 | 4.485 | 13 |
| 128 | F 1 | −0.0101 −0.0173 0.0000 | 0.74 | 4.103 | 13 |
| 129 | F 1 | −0.0027 −0.0018 −0.0197 | 1.49 | 7.419 | 13 |
| 130 | F 3 | −0.0101 0.0173 −0.0000 | 2.46 | 12.900 | 13 |
| 131 | F 3 | −0.0101 −0.0173 0.0000 | 2.95 | 14.807 | 13 |
| 132 | F 3 | −0.0027 −0.0018 −0.0197 | 0.43 | 2.607 | 13 |
| 133 | F 5 | −0.0101 0.0173 −0.0000 | 0.78 | 3.695 | 13 |
| 134 | F 5 | −0.0101 −0.0173 0.0000 | 0.59 | 3.825 | 15 |
| 135 | F 5 | −0.0027 −0.0018 −0.0197 | 2.03 | 10.276 | 13 |
| 136 | F 7 | −0.0101 0.0173 −0.0000 | 0.88 | 4.379 | 13 |
| 137 | F 7 | −0.0101 −0.0173 0.0000 | 0.94 | 4.204 | 13 |
| 138 | F 7 | −0.0027 −0.0018 −0.0197 | 1.43 | 7.718 | 13 |
| 139 | F 9 | −0.0101 0.0173 −0.0000 | 2.84 | 13.975 | 13 |
| 140 | F 9 | −0.0101 −0.0173 0.0000 | 2.80 | 13.444 | 13 |
| 141 | F 9 | −0.0027 −0.0018 −0.0197 | 0.60 | 2.660 | 15 |
| 142 | F 11 | −0.0101 0.0173 −0.0000 | 0.75 | 3.719 | 13 |
| 143 | F 11 | −0.0101 −0.0173 0.0000 | 0.85 | 3.743 | 13 |
| 144 | F 11 | −0.0027 −0.0018 −0.0197 | 2.16 | 11.080 | 13 |
| 145 | S 13 | −0.0101 0.0173 −0.0000 | 2.75 | 13.473 | 13 |
| 146 | S 13 | −0.0101 −0.0173 0.0000 | 2.99 | 14.828 | 13 |
| 147 | S 13 | −0.0027 −0.0018 −0.0197 | 0.59 | 2.965 | 13 |
| 148 | S 15 | −0.0101 0.0173 −0.0000 | 0.96 | 4.962 | 13 |
| 149 | S 15 | −0.0101 −0.0173 0.0000 | 1.48 | 7.738 | 13 |
| 150 | S 15 | −0.0027 −0.0018 −0.0197 | 1.66 | 7.751 | 13 |
| 151 | S 17 | −0.0101 0.0173 −0.0000 | 2.70 | 12.084 | 13 |
| 152 | S 17 | −0.0101 −0.0173 0.0000 | 2.18 | 10.893 | 13 |
| 153 | S 17 | −0.0027 −0.0018 −0.0197 | 1.70 | 8.430 | 13 |
| 154 | S 19 | −0.0101 0.0173 −0.0000 | 1.98 | 10.141 | 13 |
| 155 | S 19 | −0.0101 −0.0173 0.0000 | 1.83 | 9.080 | 13 |
| 156 | S 19 | −0.0027 −0.0018 −0.0197 | 1.12 | 5.483 | 13 |
| 157 | S 21 | −0.0101 0.0173 −0.0000 | 1.42 | 7.455 | 12 |
| 158 | S 21 | −0.0101 −0.0173 0.0000 | 1.33 | 5.666 | 13 |
| 159 | S 21 | −0.0027 −0.0018 −0.0197 | 0.81 | 5.114 | 13 |
| 160 | S 23 | −0.0101 0.0173 −0.0000 | 1.46 | 7.370 | 14 |
| 161 | S 23 | −0.0101 −0.0173 0.0000 | 0.88 | 5.702 | 13 |
| 162 | S 23 | −0.0027 −0.0018 −0.0197 | 1.23 | 4.929 | 13 |
| 163 | S 25 | −0.0101 0.0173 −0.0000 | 2.55 | 13.212 | 14 |
| 164 | S 25 | −0.0101 −0.0173 0.0000 | 2.12 | 10.248 | 13 |
| 165 | S 25 | −0.0027 −0.0018 −0.0197 | 1.76 | 8.733 | 13 |
| 166 | S 27 | −0.0101 0.0173 −0.0000 | 1.99 | 10.246 | 14 |
| 167 | S 27 | −0.0101 −0.0173 0.0000 | 1.65 | 8.027 | 14 |
| 168 | S 27 | −0.0027 −0.0018 −0.0197 | 2.01 | 9.873 | 13 |
| 169 | S 29 | −0.0101 0.0173 −0.0000 | 2.62 | 13.091 | 13 |
| 170 | S 29 | −0.0101 −0.0173 0.0000 | 2.57 | 12.942 | 13 |
| 171 | S 29 | −0.0027 −0.0018 −0.0197 | 3.25 | 15.986 | 13 |
| 172 | S 31 | −0.0101 0.0173 −0.0000 | 2.60 | 13.049 | 15 |
| 173 | S 31 | −0.0101 −0.0173 0.0000 | 2.66 | 13.117 | 13 |
| 174 | S 31 | −0.0027 −0.0018 −0.0197 | 3.22 | 16.156 | 13 |
| 175 | S 33 | −0.0101 0.0173 −0.0000 | 2.63 | 13.152 | 13 |
| 176 | S 33 | −0.0101 −0.0173 0.0000 | 2.64 | 13.038 | 13 |
| 177 | S 33 | −0.0027 −0.0018 −0.0197 | 3.37 | 16.704 | 13 |
| 178 | S 35 | −0.0101 0.0173 −0.0000 | 2.62 | 13.084 | 14 |
| 179 | S 35 | −0.0101 −0.0173 0.0000 | 2.63 | 13.050 | 13 |
| 180 | S 35 | −0.0027 −0.0018 −0.0197 | 3.34 | 16.671 | 13 |
| 181 | S 37 | −0.0101 0.0173 −0.0000 | 2.62 | 13.164 | 13 |
| 182 | S 37 | −0.0101 −0.0173 0.0000 | 2.64 | 13.103 | 13 |
| 183 | S 37 | −0.0027 −0.0018 −0.0197 | 3.21 | 16.104 | 13 |
| 184 | S 39 | −0.0101 0.0173 −0.0000 | 2.67 | 13.190 | 14 |
| 185 | S 39 | −0.0101 −0.0173 0.0000 | 2.64 | 13.131 | 13 |
| 186 | S 39 | −0.0027 −0.0018 −0.0197 | 3.39 | 16.777 | 13 |
| 187 | S 41 | −0.0101 0.0173 −0.0000 | 2.11 | 10.196 | 14 |
| 188 | S 41 | −0.0101 −0.0173 0.0000 | 1.88 | 9.155 | 13 |
| 189 | S 41 | −0.0027 −0.0018 −0.0197 | 1.08 | 5.389 | 13 |
| 190 | S 43 | −0.0101 0.0173 −0.0000 | 1.95 | 10.007 | 13 |
| 191 | S 43 | −0.0101 −0.0173 0.0000 | 1.67 | 8.152 | 13 |
| 192 | S 43 | −0.0027 −0.0018 −0.0197 | 1.94 | 9.497 | 13 |
| 193 | S 45 | −0.0101 0.0173 −0.0000 | 0.99 | 5.001 | 13 |
| 194 | S 45 | −0.0101 −0.0173 0.0000 | 1.63 | 7.787 | 13 |
| 195 | S 45 | −0.0027 −0.0018 −0.0197 | 1.44 | 7.802 | 13 |
| 196 | S 47 | −0.0101 0.0173 −0.0000 | 2.76 | 14.169 | 12 |
| 197 | S 47 | −0.0101 −0.0173 0.0000 | 2.77 | 14.053 | 13 |
| 198 | S 47 | −0.0027 −0.0018 −0.0197 | 0.61 | 2.976 | 13 |
| 199 | S 49 | −0.0101 0.0173 −0.0000 | 2.57 | 13.038 | 14 |
| 200 | S 49 | −0.0101 −0.0173 0.0000 | 2.64 | 12.978 | 13 |
| 201 | S 49 | −0.0027 −0.0018 −0.0197 | 3.16 | 16.003 | 13 |
| 202 | S 51 | −0.0101 0.0173 −0.0000 | 2.59 | 13.193 | 13 |
| 203 | S 51 | −0.0101 −0.0173 0.0000 | 2.65 | 12.990 | 13 |
| 204 | S 51 | −0.0027 −0.0018 −0.0197 | 3.24 | 15.970 | 14 |
| 205 | S 53 | −0.0101 0.0173 −0.0000 | 2.67 | 13.404 | 13 |
| 206 | S 53 | −0.0101 −0.0173 0.0000 | 2.68 | 13.316 | 12 |
| 207 | S 53 | −0.0027 −0.0018 −0.0197 | 3.45 | 16.992 | 14 |
| 208 | S 55 | −0.0101 0.0173 −0.0000 | 2.63 | 13.072 | 13 |
| 209 | S 55 | −0.0101 −0.0173 0.0000 | 2.64 | 13.030 | 13 |
| 210 | S 55 | −0.0027 −0.0018 −0.0197 | 3.34 | 16.671 | 13 |
| 211 | S 57 | −0.0101 0.0173 −0.0000 | 2.66 | 13.308 | 36 |
| 212 | S 57 | −0.0101 −0.0173 0.0000 | 2.67 | 13.265 | 13 |
| 213 | S 57 | −0.0027 −0.0018 −0.0197 | 3.30 | 16.428 | 13 |
| 214 | S 59 | −0.0101 0.0173 −0.0000 | 2.65 | 13.087 | 13 |
| 215 | S 59 | −0.0101 −0.0173 0.0000 | 2.60 | 12.906 | 13 |
| 216 | S 59 | −0.0027 −0.0018 −0.0197 | 3.31 | 16.480 | 14 |
| 217 | Sb 61 | −0.0101 0.0173 −0.0000 | 4.40 | 20.821 | 13 |
| 218 | Sb 61 | −0.0101 −0.0173 0.0000 | 3.72 | 19.839 | 13 |
| 219 | Sb 61 | −0.0027 −0.0018 −0.0197 | 4.30 | 21.234 | 13 |
| 220 | Sb 63 | −0.0101 0.0173 −0.0000 | 1.13 | 6.605 | 14 |
| 221 | Sb 63 | −0.0101 −0.0173 0.0000 | 1.65 | 7.742 | 13 |
| 222 | Sb 63 | −0.0027 −0.0018 −0.0197 | 2.05 | 11.165 | 13 |
| 223 | Sb 65 | −0.0101 0.0173 −0.0000 | 1.49 | 6.469 | 13 |
| 224 | Sb 65 | −0.0101 −0.0173 0.0000 | 1.52 | 8.148 | 13 |
| 225 | Sb 65 | −0.0027 −0.0018 −0.0197 | 2.25 | 10.653 | 12 |
| 226 | Sb 67 | −0.0101 0.0173 −0.0000 | 1.61 | 8.220 | 13 |
| 227 | Sb 67 | −0.0101 −0.0173 0.0000 | 1.67 | 8.143 | 13 |
| 228 | Sb 67 | −0.0027 −0.0018 −0.0197 | 2.18 | 12.141 | 13 |
| 229 | Sb 69 | −0.0101 0.0173 −0.0000 | 1.46 | 8.238 | 15 |
| 230 | Sb 69 | −0.0101 −0.0173 0.0000 | 1.79 | 8.051 | 13 |
| 231 | Sb 69 | −0.0027 −0.0018 −0.0197 | 2.33 | 11.350 | 13 |
| 232 | Sb 71 | −0.0101 0.0173 −0.0000 | 4.01 | 19.739 | 13 |
| 233 | Sb 71 | −0.0101 −0.0173 0.0000 | 4.15 | 20.980 | 13 |
| 234 | Sb 71 | −0.0027 −0.0018 −0.0197 | 4.09 | 19.958 | 13 |
| 235 | W 73 | −0.0101 0.0173 −0.0000 | 5.61 | 27.954 | 14 |
| 236 | W 73 | −0.0101 −0.0173 0.0000 | 5.49 | 27.702 | 13 |
| 237 | W 73 | −0.0027 −0.0018 −0.0197 | 5.97 | 29.946 | 14 |
| 238 | W 75 | −0.0101 0.0173 −0.0000 | 5.59 | 27.884 | 13 |
| 239 | W 75 | −0.0101 −0.0173 0.0000 | 5.51 | 27.639 | 13 |
| 240 | W 75 | −0.0027 −0.0018 −0.0197 | 5.98 | 29.820 | 13 |
| 241 | W 77 | −0.0101 0.0173 −0.0000 | 5.60 | 27.984 | 13 |
| 242 | W 77 | −0.0101 −0.0173 0.0000 | 5.51 | 27.630 | 13 |
| 243 | W 77 | −0.0027 −0.0018 −0.0197 | 6.01 | 29.925 | 13 |
| 244 | W 79 | −0.0101 0.0173 −0.0000 | 5.57 | 27.803 | 16 |
| 245 | W 79 | −0.0101 −0.0173 0.0000 | 5.51 | 27.610 | 14 |
| 246 | W 79 | −0.0027 −0.0018 −0.0197 | 6.00 | 29.772 | 13 |
| 247 | W 81 | −0.0101 0.0173 −0.0000 | 5.59 | 27.945 | 14 |
| 248 | W 81 | −0.0101 −0.0173 0.0000 | 5.54 | 27.654 | 13 |
| 249 | W 81 | −0.0027 −0.0018 −0.0197 | 6.01 | 29.959 | 13 |
| 250 | W 83 | −0.0101 0.0173 −0.0000 | 5.56 | 27.726 | 13 |
| 251 | W 83 | −0.0101 −0.0173 0.0000 | 5.49 | 27.563 | 13 |
| 252 | W 83 | −0.0027 −0.0018 −0.0197 | 5.95 | 29.601 | 12 |

## The run that the report quotes

```
DAV:   7    -0.142601970254E+04    0.10698E-03   -0.99726E-03  6648   0.411E-01    0.566E-01
DAV:   8    -0.142601938668E+04    0.31586E-03   -0.31147E-03  6768   0.219E-01    0.147E-01
DAV:   9    -0.142601941370E+04   -0.27022E-04   -0.12868E-03  6408   0.135E-01    0.734E-02
DAV:  10    -0.142601940118E+04    0.12517E-04   -0.34307E-04  5640   0.733E-02    0.696E-02
DAV:  11    -0.142601939391E+04    0.72781E-05   -0.17215E-04  5608   0.488E-02    0.308E-02
DAV:  12    -0.142601939406E+04   -0.15153E-06   -0.60429E-05  5216   0.332E-02    0.195E-02
DAV:  13    -0.142601939331E+04    0.75210E-06   -0.89701E-06  2856   0.202E-02
   1 F= -.14260194E+04 E0= -.14260194E+04  d E =-.462067E-17
```

```
  FREE ENERGIE OF THE ION-ELECTRON SYSTEM (eV)
  ---------------------------------------------------
  free  energy   TOTEN  =     -1426.01939331 eV

  energy  without entropy=    -1426.01939331  energy(sigma->0) =    -1426.01939331
 POSITION                                       TOTAL-FORCE (eV/Angst)
 -----------------------------------------------------------------------------------
      7.65616     -0.63495      8.01991        -0.006140     -0.000529     -0.000260
      2.14772     -0.64074      8.01420        -0.006147     -0.000496     -0.000153
      6.37211      1.32205      9.37594        -0.006043      0.005944     -0.002513
     11.88055      1.32784      9.38164        -0.005962      0.005972     -0.002669
     10.50327     -0.55821      8.01161        -0.006686     -0.005930     -0.001560
      4.99483     -0.56400      8.00590        -0.006669     -0.005992     -0.001529
      7.68645     -2.96096      9.36575         0.004305      0.002314     -0.003956
      7.71171      6.47021      9.35038         0.004339      0.002379     -0.003831
      3.49383      4.51470      7.97858         0.007137     -0.000562      0.000314
      9.00227      4.52049      7.98428         0.007216     -0.000512      0.000315
      4.86572      6.39833      9.36261         0.005064      0.002270     -0.001129
      4.84046     -3.03284      9.37798         0.005063      0.002229     -0.001136
      5.68904      7.30673     12.65831         0.003416      0.001437     -0.000515
      5.66378     -2.12444     12.67368         0.004629      0.000523     -0.000993
      3.65321      3.24998     10.57953        -0.004893     -0.000944      0.005918
      9.16165      3.25578     10.58523        -0.004983     -0.000926      0.005947
      3.95532      0.52080      4.57016         0.012156     -0.006298     -0.000616
      9.46376      0.52660      4.57587         0.012002     -0.006326     -0.000431
      9.10608     -1.70822     12.51867        -0.002506      0.001666      0.001004
      3.59764     -1.71402     12.51297        -0.002423      0.001578      0.001064
      6.42371      2.22872     12.43067         0.006175      0.007139     -0.012142
     11.93215      2.23451     12.43638         0.006245      0.007292     -0.011856
      3.42813      3.59044      4.91720        -0.014121     -0.007560      0.015179
      8.93657      3.59623      4.92290        -0.013890     -0.006867      0.014932
      5.87648      5.29265     12.79096        -0.000264      0.002378      0.000997
      5.85122     -4.13852     12.80633        -0.000461      0.002580      0.000552
      6.36843      6.05597      6.26593        -0.000540      0.002348      0.002290
      6.34317     -3.37521      6.28130        -0.000686      0.002121      0.001458
     13.02874      1.29768     15.86390        -0.002621      0.000148      0.001732
      7.52030      1.29189     15.85819        -0.002279     -0.002149      0.001522
      4.77552      2.87711     15.85281        -0.003304      0.004955      0.002427
     10.28396      2.88290     15.85851         0.002146      0.001565     -0.001613
      2.35519      1.27182      1.50937         0.001352     -0.004325      0.009639
      7.86363      1.27762      1.51507        -0.000261      0.000299      0.005381
      5.12008      2.83399      1.51431         0.000772     -0.000612      0.004124
      5.09482     -6.59718      1.52969        -0.028243     -0.054813      0.094175
      7.53578      7.57952     15.85275        -0.001466      0.000124     -0.001320
      7.51052     -1.85165     15.86812         0.041627     -0.062812      0.098186
      7.86153     -1.86188      1.52121         0.003201      0.004922      0.009992
      2.35309     -1.86768      1.51550         0.000362     -0.000217      0.005080
      6.21196     -1.89215      4.86180         0.005319     -0.000708     -0.000765
      6.23721      7.53902      4.84642         0.005494     -0.000498     -0.000843
      8.99709     -0.22600     11.09514        -0.000564      0.002772      0.001210
      3.48865     -0.23180     11.08944        -0.000738      0.002744      0.001367
      6.20070      2.56748      6.76344         0.002963      0.002395     -0.006257
      6.17544     -6.86369      6.77881         0.003074      0.002948     -0.007312
      9.65077     -1.48586      4.72410        -0.005728     -0.001334      0.001951
      4.14233     -1.49166      4.71840        -0.005769     -0.000946      0.002262
     10.27537     -0.26840     15.86010        -0.003913     -0.000649      0.000887
      4.76693     -0.27420     15.85440        -0.000041      0.002182     -0.002567
      7.53050      4.44613     15.85420        -0.002210      0.003774      0.001237
      7.50524     -4.98504     15.86958         0.045725      0.080210      0.109395
     10.62798     -0.29605      1.50917        -0.000404     -0.000190      0.005996
      5.11954     -0.30185      1.50346        -0.000044      0.001492      0.005879
      7.85602     -5.00678      1.52957         0.092637      0.004210      0.114087
      7.88128      4.42440      1.51420        -0.002970     -0.000350      0.007624
     10.25537     -3.40747     15.88542        -0.060031      0.003036      0.086059
     10.28063      6.02370     15.87005         0.005393     -0.000657      0.003946
      5.12852      5.99003      1.51590         0.002044      0.000292      0.004582
      5.10326     -3.44114      1.53127        -0.034874      0.073577      0.109324
      6.34959      8.81435      9.44660        -0.003147     -0.018190      0.008263
      6.32433     -0.61682      9.46197        -0.003322     -0.017623      0.008402
      3.77271      1.89034      6.68970        -0.004869      0.006824     -0.007304
      9.28115      1.89613      6.69540        -0.005477      0.006404     -0.007596
      6.07793      3.93655     10.66441         0.004266     -0.007630      0.003876
      6.05268     -5.49462     10.67979         0.004346     -0.007159      0.003479
      3.38076      1.86012     12.52321        -0.000248      0.001806     -0.011936
      8.88920      1.86591     12.52892        -0.000540      0.001628     -0.012464
      6.44403     -5.46519      4.84189         0.001128      0.009960      0.002007
      6.46929      3.96598      4.82652        -0.000081      0.010174      0.000865
      9.02117     -2.97046      7.92602         0.001280     -0.000285      0.001198
      3.51273     -2.97625      7.92032         0.001493     -0.000595      0.001358
      8.42136     -6.55686     17.43146         0.002453     -0.003886     -0.014692
      8.44661      2.87432     17.41609         0.000024     -0.002224      0.003653
     11.18832     -1.83297     17.43778         0.006030     -0.003452     -0.014653
      5.67988     -1.83877     17.43208         0.004500     -0.004064     -0.014315
      8.44061     -0.27619     17.42552        -0.000324      0.005311     -0.013254
      8.46587      9.15499     17.41015         0.001321      0.000118      0.004884
      5.69607      4.44428     17.42135         0.001316      0.002182     -0.012227
     11.20451      4.45007     17.42705         0.000970      0.003503     -0.012863
      8.42614     -3.41286     17.46390        -0.069024     -0.049609     -0.593555
      8.44868      6.01650     17.42880         0.001811      0.000628      0.000771
     11.19339      1.30729     17.42803         0.001578     -0.001657      0.001902
      5.68495      1.30150     17.42232         0.002535     -0.000778      0.002129
 -----------------------------------------------------------------------------------
    total drift:                                0.013358      0.014092      0.017011
```

## Frequencies at the wave vectors that the supercell holds, in THz

(0.500, 0.500, 0.000): 1.06 1.08 1.17 1.19 1.33 1.38 1.42 1.49 1.64 1.73 1.79 1.85 1.88 2.09 2.13 2.24 2.30 2.34 2.50 2.65 2.74 2.77 2.81 2.87 2.89 2.91 3.09 3.15 3.33 3.43 3.60 3.61 3.61 3.62 3.64 3.69 3.76 3.88 3.99 4.00 4.05 4.06 4.16 4.27 4.32 4.35 4.45 4.47 4.50 4.50 4.53 4.54 4.69 4.89 5.34 5.36 5.75 5.78 6.21 6.35 6.44 6.45 6.50 6.58 7.95 8.26 8.29 8.35 8.50 8.54 8.64 8.69 9.21 9.27 9.60 9.60 9.61 9.63 9.75 9.77 9.85 9.86 10.30 10.32 10.35 10.36 10.38 10.41 10.44 10.46 10.53 10.57 10.59 10.60 10.78 10.78 10.80 10.81 10.85 10.87 11.34 11.35 11.38 11.41 11.59 11.61 11.64 11.65 12.11 12.14 12.23 12.27 12.33 12.36 12.42 12.45 14.15 14.18 14.54 14.57 14.71 14.77 15.00 15.23 16.63 16.79

Further known sources of error: the phonons' missing dipole–dipole term.
